# More states and competing phases in DFT: Yb2Os3S8O24

DFT here is VASP in r²SCAN+rVV10.

Yb2S4O15, as DFT relaxed it:
P1; a 5.255, b 6.548, c 8.001, α 90.0, β 71.8, γ 87.9
Yb 0.108 0.186 0.120
Yb 0.554 0.670 0.559
S 0.462 0.197 0.441
S 0.217 0.693 0.244
S 0.892 0.869 0.831
S 0.767 0.283 0.808
O 0.799 0.414 0.660
O 0.853 0.939 0.008
O 0.503 0.012 0.533
O 0.202 0.508 0.144
O 0.362 0.367 0.567
O 0.270 0.164 0.346
O 0.658 0.782 0.805
O 0.255 0.866 0.126
O 0.136 0.751 0.750
O 0.723 0.254 0.315
O 0.900 0.348 0.931
O 0.445 0.673 0.313
O 0.934 0.077 0.713
O 0.965 0.724 0.393
O 0.494 0.220 0.892
Yb has 7 O at 2.16–2.48 Å; S has 4 O at 1.43–1.64 Å.

The relaxation of Yb2S4O15 on the coarser k-mesh, printed by the script:
step   energy/eV  volume/Å³  force/(eV/Å)  pressure/GPa  cycles
   1  -229.62175    264.185        0.4076         1.542       5
   2  -229.62798    258.933        0.4134         2.264      42
   3  -229.65377    261.333         0.081         0.114      33
   4  -229.63597     266.53        0.2022        -1.495      39
   5   -229.6546    263.261        0.0326        -0.281       5
   6  -229.65614    262.257        0.0226        -0.045      24
   7  -229.65643    261.296        0.0309        -0.027      24

VASP's OSZICAR for Yb2S4O15, on the final 5×4×3 k-mesh:
       N       E                     dE             d eps       ncg     rms          rms(c)
DAV:   1    -0.229658987329E+03   -0.22966E+03   -0.18005E-04 22648   0.317E-01    0.645E-02
DAV:   2    -0.229658990441E+03   -0.31118E-05   -0.29961E-05 16656   0.395E-02    0.427E-02
DAV:   3    -0.229658991147E+03   -0.70536E-06   -0.28288E-06 10776   0.224E-02    0.387E-02
DAV:   4    -0.229658993919E+03   -0.27720E-05   -0.97705E-07 10336   0.686E-02    0.145E-02
DAV:   5    -0.229658994570E+03   -0.65130E-06   -0.18661E-06 10144   0.177E-02
   1 F= -.22965899E+03 E0= -.22965899E+03  d E =-.376498E-20  mag=     2.0000

SO3, as DFT relaxed it:
P21/c; a 6.049, b 4.029, c 8.840, α 90.0, β 109.8, γ 90.0
S 4e 0.319 0.524 0.205
O 4e 0.787 0.304 0.940
O 4e 0.202 0.147 0.794
O 4e 0.497 0.726 0.836
S has 4 O at 1.41–1.63 Å.

The relaxation of SO3 on the coarser k-mesh, printed by the script:
step   energy/eV  volume/Å³  force/(eV/Å)  pressure/GPa  cycles
   1  -118.92251    214.047        0.2472        -1.135       9
   2  -118.93751    209.793        0.2448        -0.863      11
   3  -118.95015    202.686        0.0441         -0.02      11
   4  -118.95077    202.628        0.0094        -0.061      10

VASP's OSZICAR for SO3, on the final 6×4×3 k-mesh:
       N       E                     dE             d eps       ncg     rms          rms(c)
DAV:   1    -0.119003430009E+03   -0.11900E+03   -0.23632E+00  5420   0.173E+01    0.191E+00
DAV:   2    -0.118947611932E+03    0.55818E-01   -0.22543E-01  5840   0.372E+00    0.140E+00
DAV:   3    -0.118950012761E+03   -0.24008E-02   -0.46299E-02  5940   0.125E+00    0.951E-01
DAV:   4    -0.118951203960E+03   -0.11912E-02   -0.80580E-03  6328   0.926E-01    0.199E-01
DAV:   5    -0.118950332240E+03    0.87172E-03   -0.32412E-03  6088   0.646E-01    0.464E-02
DAV:   6    -0.118950334441E+03   -0.22009E-05   -0.37436E-04  5232   0.137E-01    0.342E-02
DAV:   7    -0.118950339242E+03   -0.48013E-05   -0.30513E-05  5216   0.410E-02    0.165E-02
DAV:   8    -0.118950341749E+03   -0.25072E-05   -0.61752E-06  2880   0.181E-02
   1 F= -.11895034E+03 E0= -.11895034E+03  d E =-.119766E-28

Further known sources of error: the choice of spin order or orbital filling; an incomplete relaxation.
